# Powder patterns and thermal motion: SrVPo3, polymorph S11

DFT here is VASP in r²SCAN+rVV10.

The nominal charges in SrVPo3 are Sr +2, V +4 and Po -2.

Conventional cell of polymorph S11 at 300 K, from DFT's static cell and PET-MAD's expansion by zero-point and thermal motion together
| Space group | a (Å) | b | c | α (°) | β | γ |
| --- | --- | --- | --- | --- | --- | --- |
| P1 | 9.576 | 14.521 | 15.211 | 89.7 | 89.6 | 71.4 |

Its highest X-ray peaks from 2θ = 3.1° to 70°, simulated for a wavelength of 1.5406 Å and lines 0.12° wide, each given by the reflection that adds the most at its top
| h k l | d (Å) | 2θ (°) | Peak's height (highest = 100) |
| --- | --- | --- | --- |
| 0 3 −3 | 3.398 | 26.21 | 79 |
| 2 −2 1 | 3.256 | 27.37 | 79 |
| 2 4 1 | 3.223 | 27.65 | 69 |
| 0 0 5 | 3.042 | 29.33 | 100 |
| 4 2 0 | 2.394 | 37.54 | 70 |
| 0 6 0 | 2.294 | 39.25 | 62 |

Mean square displacements in S11 at 300 K, in PET-MAD (Å²)
| V | Sr | Po |
| --- | --- | --- |
| 0.0181 | 0.0186 | 0.0183 |

Limits and warnings
Texture, absorption, anomalous scattering and diffuse scattering are left out.
The peaks' angles have no error bar, since PET-MAD's relaxed structure is too far from DFT's for their lines to be compared.
For these phonons DFT's structure of S11 was relaxed afresh in PET-MAD, which changed it by −0.5% in volume and up to 0.82 Å in an atom's place. Only the thermal motion and expansion come from the result, which can differ from the search's structure too.
In S11 41% of the rms force at 600 K isn't harmonic, so its values at that temperature and above are rough.
No separate long-range electric term is added to the phonons, so the splitting of longitudinal from transverse optical modes is missing at Γ and rough near it.
No neutron scattering length is tabulated for Po in pymatgen, so there is no neutron pattern.

Potential
The potential here is PET-MAD (pet-mad-s v1.6.0), an open one that learned r²SCAN and covers these elements. It has no spin–orbit coupling, and no bar covers that. Po is given a mass of 208.98, and the heat and damage of radioactive decay are left out.
